# A shear to the peak of the stress for S5: MgAlAt5

Its self-consistent runs, the preliminary ones and those for corrections included. Energies and band edges depend on the cutoff and k-points, and different programs and functionals share no zero. A gap that is reported also takes in k-points off these meshes
| Program | Functional | Cutoff (eV) | Cell | Å³/atom | k-points | Energy (eV) | Band edges on its mesh (eV) | Pressure (GPa) | Largest force (eV/Å) |
| --- | --- | --- | --- | --- | --- | --- | --- | --- | --- |
| Our DFT code | r2scan+rvv10 | 500 | Mg4Al4At20 | 40.964 | 6 | −365139.06693 | 6.2523 8.0730 | 0.000 | 0.0008 |
| Our DFT code | r2scan+rvv10 | 500 | Mg4Al4At20 | 40.964 | 20 | −365139.07919 | 6.2521 8.0727 | −0.003 | 0.0029 |
| Our DFT code | r2scan+rvv10 | 500 | Mg4Al4At20 | 40.964 | 10 | −365139.07099 | 6.2563 8.0730 | −0.005 | 0.0016 |
| Our DFT code | r2scan+rvv10 | 500 | Mg4Al4At20 | 41.374 | 10 | −365139.06040 | 6.0932 7.9251 | −0.162 | 0.0017 |
| Our DFT code | r2scan+rvv10 | 500 | Mg4Al4At20 | 41.374 | 10 | −365139.06196 | 6.1247 7.9472 | −0.145 | 0.0009 |
| Our DFT code | r2scan+rvv10 | 500 | Mg4Al4At20 | 41.374 | 10 | −365139.06456 | 6.1411 7.9586 | −0.101 | 0.0005 |
| Our DFT code | r2scan+rvv10 | 500 | Mg4Al4At20 | 40.964 | 10 | −365139.07050 | 6.2622 8.0729 | −0.003 | 0.0006 |
| Our DFT code | r2scan+rvv10 | 500 | Mg4Al4At20 | 40.964 | 10 | −365139.06655 | 6.2573 8.0735 | −0.004 | 0.0010 |
| Our DFT code | r2scan+rvv10 | 500 | Mg4Al4At20 | 40.954 | 10 | −365139.07257 | 6.2614 8.0772 | 0.001 | 0.0008 |
| Our DFT code | r2scan+rvv10 | 500 | Mg4Al4At20 | 40.923 | 10 | −365139.04125 | 6.2858 8.0940 | 0.041 | 0.0011 |
| Our DFT code | r2scan+rvv10 | 500 | Mg4Al4At20 | 41.067 | 10 | −365139.04374 | 6.2434 8.0526 | −0.000 | 0.0014 |
| Our DFT code | r2scan+rvv10 | 500 | Mg4Al4At20 | 41.063 | 10 | −365139.04356 | 6.2438 8.0531 | −0.001 | 0.0006 |
| Our DFT code | r2scan+rvv10 | 500 | Mg4Al4At20 | 41.208 | 10 | −365138.98140 | 6.2044 8.0174 | 0.020 | 0.0010 |
| Our DFT code | r2scan+rvv10 | 500 | Mg4Al4At20 | 41.322 | 10 | −365138.98278 | 6.1768 7.9881 | −0.006 | 0.0006 |
| Our DFT code | r2scan+rvv10 | 500 | Mg4Al4At20 | 41.293 | 10 | −365138.98363 | 6.1831 7.9949 | −0.001 | 0.0007 |
| Our DFT code | r2scan+rvv10 | 500 | Mg4Al4At20 | 41.008 | 10 | −365139.06175 | 6.2541 8.0652 | −0.003 | 0.0013 |
| Our DFT code | r2scan+rvv10 | 500 | Mg4Al4At20 | 40.992 | 10 | −365139.06155 | 6.2576 8.0698 | 0.002 | 0.0019 |
| Our DFT code | r2scan+rvv10 | 500 | Mg4Al4At20 | 41.135 | 10 | −365139.01221 | 6.2262 8.0361 | 0.010 | 0.0016 |
| Our DFT code | r2scan+rvv10 | 500 | Mg4Al4At20 | 41.194 | 10 | −365139.01181 | 6.2120 8.0212 | −0.002 | 0.0009 |
| Our DFT code | r2scan+rvv10 | 500 | Mg4Al4At20 | 41.181 | 10 | −365139.01336 | 6.2146 8.0239 | −0.001 | 0.0005 |
| Our DFT code | r2scan+rvv10 | 500 | Mg4Al4At20 | 41.122 | 10 | −365139.02770 | 6.2307 8.0383 | −0.001 | 0.0022 |
| Our DFT code | r2scan+rvv10 | 500 | Mg4Al4At20 | 41.241 | 10 | −365138.99467 | 6.1981 8.0087 | −0.000 | 0.0009 |
